# Powder patterns and thermal motion: Cs16ScGaFeCoH28, polymorph S47

DFT here is VASP in r²SCAN+rVV10.

The nominal charges in Cs16ScGaFeCoH28 are Cs +1, Sc +3, Ga +3, Fe +3, Co +3 and H -1.

Conventional cell of polymorph S47 in DFT, without thermal expansion
| Space group | a (Å) | b | c | α (°) | β | γ |
| --- | --- | --- | --- | --- | --- | --- |
| P1 | 6.272 | 12.115 | 14.605 | 82.0 | 87.9 | 81.8 |

Its highest X-ray peaks from 2θ = 3.1° to 70°, simulated for a wavelength of 1.5406 Å and lines 0.12° wide, each given by the reflection that adds the most at its top, and how far the learned potential's own cell would shift that
| h k l | d (Å) | 2θ (°) | Peak's height (highest = 100) | Shift in 2θ (°) |
| --- | --- | --- | --- | --- |
| −1 2 1 | 3.958 | 22.45 | 82 | 0.13 |
| 1 2 −2 | 3.701 | 24.03 | 89 | 0.04 |
| −1 2 2 | 3.641 | 24.43 | 64 | 0.11 |
| 1 1 −3 | 3.575 | 24.89 | 100 | 0.04 |
| 1 2 3 | 3.554 | 25.03 | 73 | 0.03 |
| 2 1 0 | 3.110 | 28.68 | 89 | 0.25 |

Mean square displacements in S47 at 300 K, in the learned potential (Å²)
| H | Sc | Fe | Co | Ga | Cs |
| --- | --- | --- | --- | --- | --- |
| 0.0575 | 0.0222 | 0.0222 | 0.0222 | 0.0375 | 0.0383 |

Limits and warnings
Texture, absorption, anomalous scattering and diffuse scattering are left out.
No thermal expansion could be calculated for S47, so its cell is the static one, and a warm sample's lines would shift.
The neutron pattern is the nuclei's alone, with no magnetic lines.
In S47 43% of the rms force at 300 K isn't harmonic, so its values at that temperature and above are rough.
For Fe in S47 44% of the rms force isn't harmonic at 100 K, so that element's motion is rough from there.
No separate long-range electric term is added to the phonons, so the splitting of longitudinal from transverse optical modes is missing at Γ and rough near it.
Ordinary hydrogen gives neutrons a large incoherent background, and the deuteride's strengths would differ.
Fluorescence from Co and Fe would raise the background at this wavelength (copper Kα₁).
